# A search for the first reaction for F1-1: Sr2SnB12O21

Its self-consistent runs, the preliminary ones and those for corrections included. Energies and band edges depend on the cutoff and k-points, and different programs and functionals share no zero
| Program | Functional | Cutoff (eV) | Cell | Å³/atom | k-points | Energy (eV) | Pressure (GPa) | Largest force (eV/Å) |
| --- | --- | --- | --- | --- | --- | --- | --- | --- |
| VASP | r2scan+rvv10 (spin) | 500 | Sn2B8O14 | 8.520 | 12 | −245.70216 |  | 0.1431 |
| VASP | r2scan+rvv10 | 600 | Sn2B8O14 | 8.464 | 8 | −245.71317 | −0.072 | 0.0185 |
| VASP | r2scan+rvv10 | 600 | Sn2B8O14 | 8.464 | 27 | −245.71226 | −0.070 | 0.0182 |
| VASP | r2scan+rvv10 (spin) | 500 | Sr2B8O14 | 8.378 | 12 | −247.12057 |  | 0.0966 |
| VASP | r2scan+rvv10 | 600 | Sr2B8O14 | 8.302 | 8 | −247.12100 | −0.023 | 0.0155 |
| VASP | r2scan+rvv10 | 600 | Sr2B8O14 | 8.302 | 27 | −247.12127 | −0.022 | 0.0155 |
| VASP | r2scan+rvv10 | 600 | O1H2 | 650.000 | 1 | −15.06425 | −0.002 | 0.0013 |
| VASP | r2scan+rvv10 | 600 | O1H2 | 650.000 | 1 | −15.06427 | −0.002 | 0.0012 |
| VASP | r2scan+rvv10 (spin) | 500 | H24O12 | 7.553 | 6 | −189.25167 |  | 0.1471 |
| VASP | r2scan+rvv10 | 600 | H24O12 | 7.623 | 6 | −189.36414 | 0.038 | 0.0126 |
| VASP | r2scan+rvv10 | 600 | H24O12 | 7.623 | 16 | −189.36338 | −0.244 | 0.0133 |
| VASP | r2scan+rvv10 (spin) | 500 | H24O12 | 7.799 | 6 | −189.14530 |  | 0.1302 |
| VASP | r2scan+rvv10 | 600 | H24O12 | 7.701 | 6 | −189.29033 | 0.054 | 0.0072 |
| VASP | r2scan+rvv10 | 600 | H24O12 | 7.701 | 18 | −189.29000 | −0.189 | 0.0077 |
| VASP | r2scan+rvv10 (spin) | 500 | H8O4 | 6.227 | 12 | −63.04217 |  | 0.1829 |
| VASP | r2scan+rvv10 | 600 | H8O4 | 6.064 | 12 | −63.09340 | 0.126 | 0.0226 |
| VASP | r2scan+rvv10 | 600 | H8O4 | 6.064 | 40 | −63.09294 | −0.169 | 0.0225 |
| VASP | r2scan+rvv10 (spin) | 500 | Sn2O4 | 12.091 | 15 | −83.33456 |  | 0.0493 |
| VASP | r2scan+rvv10 | 600 | Sn2O4 | 12.034 | 12 | −83.33603 | −0.226 | 0.0032 |
| VASP | r2scan+rvv10 | 600 | Sn2O4 | 12.034 | 42 | −83.34061 | −0.148 | 0.0051 |
| VASP | r2scan+rvv10 (spin) | 500 | B12H4O28Sn8 | 12.921 | 5 | −564.97683 |  | 0.1534 |
| VASP | r2scan+rvv10 | 600 | B12H4O28Sn8 | 12.824 | 4 | −565.27444 | 0.031 | 0.0279 |
| VASP | r2scan+rvv10 | 600 | B12H4O28Sn8 | 12.824 | 16 | −565.27982 | −0.035 | 0.0315 |
| VASP | r2scan+rvv10 (spin) | 500 | Sr2B16H8O30 | 10.730 | 6 | −490.19273 |  | 0.1396 |
| VASP | r2scan+rvv10 | 600 | Sr2B16H8O30 | 10.055 | 4 | −490.43648 | 0.056 | 0.0187 |
| VASP | r2scan+rvv10 | 600 | Sr2B16H8O30 | 10.055 | 17 | −490.43872 | −0.044 | 0.0195 |
| VASP | r2scan+rvv10 (spin) | 500 | Sn12O24 | 12.013 | 6 | −499.65001 |  | 0.0407 |
| VASP | r2scan+rvv10 | 600 | Sn12O24 | 11.934 | 6 | −499.66321 | 0.078 | 0.0116 |
| VASP | r2scan+rvv10 | 600 | Sn12O24 | 11.934 | 18 | −499.67825 | 0.056 | 0.0098 |
| VASP | r2scan+rvv10 (spin) | 500 | B6H18O18 | 8.833 | 6 | −277.35683 |  | 0.1524 |
| VASP | r2scan+rvv10 | 600 | B6H18O18 | 8.682 | 4 | −277.49229 | 0.014 | 0.0195 |
| VASP | r2scan+rvv10 | 600 | B6H18O18 | 8.682 | 16 | −277.49302 | −0.126 | 0.0187 |
